# Searches of neighbouring compositions: CaTi2V4O15

DFT here is VASP in r²SCAN+rVV10. “The potential” is a learned interatomic potential.

Ca2TiV4O14, as DFT relaxed it:
P-1; a 4.970, b 7.688, c 8.618, α 111.1, β 100.5, γ 105.4
Ca 2i 0.751 0.781 0.550
Ti 1a 0.000 0.000 0.000
V 2i 0.181 0.756 0.257
V 2i 0.701 0.335 0.192
O 2i 0.170 0.869 0.460
O 2i 0.658 0.422 0.389
O 2i 0.481 0.705 0.274
O 2i 0.872 0.527 0.140
O 2i 0.373 0.193 0.037
O 2i 0.806 0.064 0.824
O 2i 0.934 0.202 0.194
Ca has 7 O at 2.29–2.66 Å; Ti has 6 O at 1.93–1.98 Å; V has 4 O at 1.63–1.79 Å.

The relaxation of Ca2TiV4O14 on the coarser k-mesh, printed by the script:
step   energy/eV  volume/Å³  force/(eV/Å)  pressure/GPa  cycles
   1  -243.46503    284.532        0.3614        -0.937      11
   2  -243.46093    278.878        0.3632         0.065      13
   3   -243.4856    281.368        0.0592         0.089      13
   4  -243.48658    281.668        0.0442         0.147      13
   5  -243.48811    281.862        0.0102          0.03      13

VASP's OSZICAR for Ca2TiV4O14, on the final 5×4×3 k-mesh:
       N       E                     dE             d eps       ncg     rms          rms(c)
DAV:   1    -0.243660415848E+03   -0.24366E+03   -0.41632E+00 12400   0.227E+01    0.337E+00
DAV:   2    -0.243677076529E+03   -0.16661E-01   -0.94776E-01 12648   0.227E+01    0.373E+00
DAV:   3    -0.243485800031E+03    0.19128E+00   -0.26843E-01 12736   0.131E+01    0.105E+00
DAV:   4    -0.243488309194E+03   -0.25092E-02   -0.57001E-02 13496   0.216E+00    0.650E-01
DAV:   5    -0.243488374396E+03   -0.65202E-04   -0.90587E-03 13144   0.967E-01    0.396E-01
DAV:   6    -0.243488637899E+03   -0.26350E-03   -0.29927E-03 12672   0.841E-01    0.197E-01
DAV:   7    -0.243488445542E+03    0.19236E-03   -0.89351E-04 13104   0.596E-01    0.704E-02
DAV:   8    -0.243488411332E+03    0.34210E-04   -0.21677E-04 12016   0.194E-01    0.314E-02
DAV:   9    -0.243488408083E+03    0.32497E-05   -0.83822E-05 11512   0.809E-02    0.141E-02
DAV:  10    -0.243488407740E+03    0.34255E-06   -0.58172E-06  6216   0.395E-02
   1 F= -.24348841E+03 E0= -.24348841E+03  d E =-.495205E-14

Ca2TiV2O9, as DFT relaxed it:
P21; a 7.744, b 5.892, c 8.334, α 90.0, β 110.7, γ 90.0
Ca 2a 0.338 0.274 0.912
Ca 2a 0.718 0.245 0.761
Ti 2a 0.017 0.022 0.515
V 2a 0.993 0.739 0.834
V 2a 0.426 0.752 0.689
O 2a 0.924 0.982 0.704
O 2a 0.088 0.011 0.306
O 2a 0.223 0.719 0.940
O 2a 0.895 0.740 0.981
O 2a 0.504 0.985 0.815
O 2a 0.481 0.025 0.181
O 2a 0.175 0.748 0.598
O 2a 0.494 0.756 0.525
O 2a 0.161 0.251 0.613
Ca has 6 O at 2.28–2.57 Å; V has 4 O at 1.63–1.82 Å; Ti–Ti contacts of 2.96 Å.

The relaxation of Ca2TiV2O9 on the coarser k-mesh, printed by the script:
step   energy/eV  volume/Å³  force/(eV/Å)  pressure/GPa  cycles
   1  -330.24476    358.891        0.1917        -0.832      10
   2  -330.23582    352.165        0.1934         0.212      14
   3   -330.2614    354.995        0.0597         0.348      13
   4  -330.26097    355.766        0.0561         0.006      14
   5  -330.26368    355.813        0.0202         0.009      13

VASP's OSZICAR for Ca2TiV2O9, on the final 4×3×3 k-mesh:
       N       E                     dE             d eps       ncg     rms          rms(c)
DAV:   1    -0.330333465288E+03   -0.33033E+03   -0.57222E+00  7624   0.201E+01    0.268E+00
DAV:   2    -0.330355911699E+03   -0.22446E-01   -0.74546E-01  8224   0.147E+01    0.258E+00
DAV:   3    -0.330278668466E+03    0.77243E-01   -0.17009E-01  8240   0.789E+00    0.111E+00
DAV:   4    -0.330278377373E+03    0.29109E-03   -0.34280E-02  8304   0.160E+00    0.712E-01
DAV:   5    -0.330278246212E+03    0.13116E-03   -0.10654E-02  8256   0.782E-01    0.360E-01
DAV:   6    -0.330278462573E+03   -0.21636E-03   -0.35115E-03  8192   0.725E-01    0.152E-01
DAV:   7    -0.330278395664E+03    0.66909E-04   -0.73063E-04  8240   0.404E-01    0.685E-02
DAV:   8    -0.330278358611E+03    0.37053E-04   -0.21291E-04  7560   0.186E-01    0.253E-02
DAV:   9    -0.330278355670E+03    0.29408E-05   -0.45668E-05  5192   0.847E-02
   1 F= -.33027836E+03 E0= -.33027836E+03  d E =-.132865E-16

Ca3TiV4O15, as DFT relaxed it:
P1; a 5.995, b 6.846, c 8.143, α 84.1, β 88.7, γ 71.4
Ca 0.720 0.283 0.552
Ca 0.711 0.821 0.052
Ca 0.315 0.577 0.908
Ti 0.306 0.076 0.393
V 0.754 0.737 0.635
V 0.257 0.149 0.814
V 0.169 0.606 0.360
V 0.889 0.287 0.103
O 0.451 0.028 0.217
O 0.096 0.650 0.159
O 0.911 0.599 0.470
O 0.100 0.333 0.957
O 0.591 0.978 0.544
O 0.370 0.903 0.900
O 0.367 0.364 0.404
O 0.924 0.755 0.789
O 0.983 0.219 0.311
O 0.647 0.500 0.088
O 0.831 0.098 0.030
O 0.594 0.586 0.699
O 0.470 0.254 0.774
O 0.257 0.796 0.426
O 0.107 0.155 0.637
Ca has 6 or 7 O at 2.22–2.48 Å; V has 4 O at 1.62–1.82 Å.

The relaxation of Ca3TiV4O15 on the coarser k-mesh, printed by the script:
step   energy/eV  volume/Å³  force/(eV/Å)  pressure/GPa  cycles
   1  -268.36654     316.95        0.1666        -1.015      11
   2   -268.3511     310.65           0.2         0.435      12
   3  -268.37905    314.255        0.1291          0.12      13
   4   -268.3868    314.463        0.0586         0.301      12
   5  -268.38777    315.374        0.0693        -0.161      14
   6  -268.38914     315.17         0.021        -0.111      14

VASP's OSZICAR for Ca3TiV4O15, on the final 4×4×3 k-mesh:
       N       E                     dE             d eps       ncg     rms          rms(c)
DAV:   1    -0.268763564059E+03   -0.26876E+03   -0.50528E+00 11272   0.256E+01    0.468E+00
DAV:   2    -0.268782807672E+03   -0.19244E-01   -0.16504E+00 11536   0.285E+01    0.527E+00
DAV:   3    -0.268386988579E+03    0.39582E+00   -0.48971E-01 11056   0.178E+01    0.107E+00
DAV:   4    -0.268390843795E+03   -0.38552E-02   -0.84935E-02 11784   0.278E+00    0.739E-01
DAV:   5    -0.268390134226E+03    0.70957E-03   -0.13132E-02 11768   0.143E+00    0.502E-01
DAV:   6    -0.268389973163E+03    0.16106E-03   -0.45031E-03 11736   0.114E+00    0.280E-01
DAV:   7    -0.268389766652E+03    0.20651E-03   -0.17891E-03 11832   0.698E-01    0.101E-01
DAV:   8    -0.268389754263E+03    0.12389E-04   -0.40661E-04 11984   0.260E-01    0.470E-02
DAV:   9    -0.268389735746E+03    0.18517E-04   -0.87157E-05  9936   0.113E-01    0.247E-02
DAV:  10    -0.268389734061E+03    0.16844E-05   -0.99306E-06  5656   0.498E-02
   1 F= -.26838973E+03 E0= -.26838973E+03  d E =-.293913E-56

CaTi2V2O10, as DFT relaxed it:
C2/m; a 9.075, b 5.943, c 6.944, α 90.0, β 100.3, γ 90.0
Ca 2a 0.000 0.000 0.000
Ti 4h 0.500 0.768 0.500
V 4i 0.310 0.000 0.769
O 4i 0.127 0.000 0.616
O 4i 0.634 0.000 0.575
O 4i 0.733 0.000 0.014
O 8j 0.579 0.235 0.248
Ca has 6 O at 2.35–2.44 Å; Ti has 6 O at 1.85–2.05 Å; V has 4 O at 1.62–1.80 Å; Ti–Ti contacts of 2.75 Å.

The relaxation of CaTi2V2O10 on the coarser k-mesh, printed by the script:
step   energy/eV  volume/Å³  force/(eV/Å)  pressure/GPa  cycles
   1  -176.17116    184.899        0.2348        -0.569      11
   2  -176.17811    184.305        0.0873        -0.025      11
   3  -176.17857    184.225        0.0157         0.068      13

VASP's OSZICAR for CaTi2V2O10, on the final 5×5×4 k-mesh:
       N       E                     dE             d eps       ncg     rms          rms(c)
DAV:   1    -0.176572630941E+03   -0.17657E+03   -0.34418E+00  9768   0.287E+01    0.454E+00
DAV:   2    -0.176544208931E+03    0.28422E-01   -0.17768E+00  9280   0.334E+01    0.520E+00
DAV:   3    -0.176181955179E+03    0.36225E+00   -0.53059E-01  9432   0.209E+01    0.104E+00
DAV:   4    -0.176178736825E+03    0.32184E-02   -0.68115E-02  9872   0.288E+00    0.585E-01
DAV:   5    -0.176178719325E+03    0.17501E-04   -0.10313E-02 10192   0.135E+00    0.312E-01
DAV:   6    -0.176178802628E+03   -0.83303E-04   -0.18142E-03  9952   0.556E-01    0.132E-01
DAV:   7    -0.176178834150E+03   -0.31522E-04   -0.47968E-04 10152   0.267E-01    0.457E-02
DAV:   8    -0.176178825315E+03    0.88347E-05   -0.79468E-05  8896   0.120E-01    0.117E-02
DAV:   9    -0.176178823853E+03    0.14623E-05   -0.10326E-05  5568   0.504E-02
   1 F= -.17617882E+03 E0= -.17617882E+03  d E =-.397773E-55

Ca2V2O7, as DFT relaxed it:
P-1; a 6.621, b 6.869, c 6.958, α 86.4, β 64.0, γ 83.6
Ca 2i 0.271 0.565 0.267
Ca 2i 0.743 0.842 0.330
V 2i 0.725 0.944 0.845
V 2i 0.194 0.665 0.771
O 2i 0.748 0.778 0.674
O 2i 0.358 0.816 0.576
O 2i 0.341 0.554 0.901
O 2i 0.895 0.123 0.729
O 2i 0.050 0.197 0.059
O 2i 0.467 0.101 0.868
O 2i 0.128 0.491 0.645
Ca has 6 or 7 O at 2.29–2.51 Å; V–V contacts of 2.86 Å.

The relaxation of Ca2V2O7 on the coarser k-mesh, printed by the script:
step   energy/eV  volume/Å³  force/(eV/Å)  pressure/GPa  cycles
   1  -258.00755     291.08        0.5106        -3.012      12
   2  -258.04113    285.282        0.5502        -2.022      14
   3   -258.0616    281.505        0.0791         0.912      13
   4  -258.07277    283.295        0.0424         0.121      15
   5  -258.07246    283.117        0.0188        -0.143      12
   6   -258.0723    282.489        0.0302        -0.023      13

VASP's OSZICAR for Ca2V2O7, on the final 4×4×4 k-mesh:
       N       E                     dE             d eps       ncg     rms          rms(c)
DAV:   1    -0.259410921088E+03   -0.25941E+03   -0.57990E+00 15272   0.390E+01    0.801E+00
DAV:   2    -0.259337644314E+03    0.73277E-01   -0.43050E+00 15368   0.485E+01    0.997E+00
DAV:   3    -0.258080862709E+03    0.12568E+01   -0.11812E+00 15376   0.336E+01    0.170E+00
DAV:   4    -0.258080666639E+03    0.19607E-03   -0.24980E-01 16128   0.455E+00    0.104E+00
DAV:   5    -0.258076754381E+03    0.39123E-02   -0.26347E-02 15344   0.234E+00    0.671E-01
DAV:   6    -0.258075100481E+03    0.16539E-02   -0.87294E-03 15424   0.152E+00    0.401E-01
DAV:   7    -0.258075312203E+03   -0.21172E-03   -0.29807E-03 16184   0.520E-01    0.232E-01
DAV:   8    -0.258074934852E+03    0.37735E-03   -0.97529E-04 15472   0.492E-01    0.103E-01
DAV:   9    -0.258074927566E+03    0.72860E-05   -0.18688E-04 15320   0.144E-01    0.414E-02
DAV:  10    -0.258074927327E+03    0.23979E-06   -0.37530E-05 11128   0.707E-02
   1 F= -.25807493E+03 E0= -.25807493E+03  d E =-.203664E-20

V2O5, as DFT relaxed it:
Pmmn (origin choice 1); a 3.535, b 11.566, c 4.216, α 90.0, β 90.0, γ 90.0
V 4e 0.000 0.148 0.889
O 2a 0.000 0.000 0.994
O 4e 0.000 0.147 0.514
O 4e 0.500 0.181 0.997

The relaxation of V2O5 on the coarser k-mesh, printed by the script:
step   energy/eV  volume/Å³  force/(eV/Å)  pressure/GPa  cycles
   1  -155.85503    175.729        0.9727        -3.795      15
   2  -155.86744    172.226        0.9131        -2.749      12
   3  -155.90783     172.54        0.1342        -0.493      11
   4   -155.9095    172.881        0.0607         0.057      11
   5  -155.90987    172.377        0.0051         0.055      11

VASP's OSZICAR for V2O5, on the final 7×6×2 k-mesh:
       N       E                     dE             d eps       ncg     rms          rms(c)
DAV:   1    -0.158293320659E+03   -0.15829E+03   -0.44968E+00  8780   0.592E+01    0.116E+01
DAV:   2    -0.159084954436E+03   -0.79163E+00   -0.77869E+00  9096   0.842E+01    0.171E+01
DAV:   3    -0.155965302990E+03    0.31197E+01   -0.21821E+00  8944   0.608E+01    0.175E+00
DAV:   4    -0.155945414626E+03    0.19888E-01   -0.48983E-01  8976   0.554E+00    0.153E+00
DAV:   5    -0.155911216288E+03    0.34198E-01   -0.35979E-02  9376   0.473E+00    0.421E-01
DAV:   6    -0.155918951172E+03   -0.77349E-02   -0.24174E-02  9376   0.313E+00    0.796E-01
DAV:   7    -0.155912242012E+03    0.67092E-02   -0.54969E-03  9200   0.227E+00    0.275E-01
DAV:   8    -0.155912257829E+03   -0.15817E-04   -0.10601E-03  8968   0.288E-01    0.193E-01
DAV:   9    -0.155912002742E+03    0.25509E-03   -0.26184E-04  8952   0.332E-01    0.113E-01
DAV:  10    -0.155911957955E+03    0.44787E-04   -0.56697E-05  8016   0.788E-02    0.893E-02
DAV:  11    -0.155911885437E+03    0.72518E-04   -0.10353E-04  8692   0.197E-01    0.266E-02
DAV:  12    -0.155911882150E+03    0.32870E-05   -0.13559E-05  5040   0.464E-02
   1 F= -.15591188E+03 E0= -.15591188E+03  d E =-.622960E-29

The lowest states of the two searches for CaTi2V2O10, in the potential:
group  atoms  Å³/atom  meV/atom
C2/m      15    12.33       0.0
C2/m      15    12.33       0.0
P-1       30    12.55       0.8
P21       30    13.26       2.8
P1        15    13.27       2.8
P1        15    13.27       2.8
P-1       15    11.75       4.3
P-1       15    11.76       4.3
P1        30    12.66      10.5
Cm        15    12.78      12.2
P-1       30    12.72      13.6
P-1       30    12.68      13.9

The lowest of them:
C2/m; a 9.125, b 5.933, c 6.943, α 90.0, β 100.3, γ 90.0
Ca 2a 0.000 0.000 0.000
Ti 4h 0.500 0.768 0.500
V 4i 0.310 0.000 0.767
O 4i 0.126 0.000 0.615
O 4i 0.633 0.000 0.576
O 4i 0.732 0.000 0.015
O 8j 0.579 0.237 0.249
Ca has 6 O at 2.34–2.47 Å; Ti has 6 O at 1.85–2.04 Å; V has 4 O at 1.62–1.81 Å; Ti–Ti contacts of 2.76 Å.

The lowest states of the two searches for Ca2TiV2O9, in the potential:
group  atoms  Å³/atom  meV/atom
P21       28    12.82       0.0
P21       28    12.82       0.0
P21       28    12.80       0.1
P21       28    12.80       0.1
P1        56    12.54       6.6
P1        56    12.34       8.3
P1        56    12.34       8.3
Pc        56    12.29       8.9
Pc        56    12.29       8.9
P1        28    12.29       9.1
P1        28    12.29       9.1
P1        28    12.27      12.7

The lowest of them:
P21; a 7.778, b 5.892, c 8.364, α 90.0, β 110.6, γ 90.0
Ca 2a 0.337 0.776 0.912
Ca 2a 0.718 0.746 0.761
Ti 2a 0.019 0.524 0.517
V 2a 0.992 0.238 0.832
V 2a 0.425 0.253 0.690
O 2a 0.923 0.484 0.704
O 2a 0.086 0.507 0.306
O 2a 0.220 0.218 0.942
O 2a 0.890 0.236 0.976
O 2a 0.503 0.487 0.817
O 2a 0.482 0.525 0.181
O 2a 0.173 0.249 0.598
O 2a 0.493 0.260 0.527
O 2a 0.163 0.748 0.613
Ca has 6 O at 2.29–2.60 Å; V has 4 O at 1.63–1.84 Å; Ti–Ti contacts of 2.96 Å.

The lowest states of the two searches for Ca2TiV4O14, in the potential:
group  atoms  Å³/atom  meV/atom
P-1       21    13.55       0.0
P-1       21    13.55       0.0
P-1       42    14.06      10.3
P1        42    14.08      10.5
P1        42    14.08      10.5
P-1       42    14.07      10.7
P-1       42    14.02      10.7
P-1       42    14.03      10.7
P1        63    14.04      10.8
P1        63    14.04      10.8
P-1       21    14.05      10.9
P-1       21    14.35      17.4

The lowest of them:
P-1; a 5.003, b 7.741, c 8.609, α 111.3, β 100.6, γ 105.4
Ca 2i 0.750 0.778 0.552
Ti 1a 0.000 0.000 0.000
V 2i 0.175 0.756 0.257
V 2i 0.703 0.334 0.190
O 2i 0.165 0.868 0.461
O 2i 0.658 0.421 0.387
O 2i 0.474 0.707 0.274
O 2i 0.865 0.527 0.138
O 2i 0.377 0.188 0.035
O 2i 0.812 0.061 0.823
O 2i 0.942 0.205 0.194
Ca has 7 O at 2.31–2.71 Å; Ti has 6 O at 1.91–1.97 Å; V has 4 O at 1.63–1.80 Å.

The lowest states of the two searches for Ca2Ti3V4O18, in the potential:
group  atoms  Å³/atom  meV/atom
P1        27    12.16       0.0
P1        27    12.31       1.1
C2        27    12.27       1.3
P1        27    12.33       3.0
P1        27    12.46       4.3
P-1       27    13.20       4.7
P-1       27    13.20       4.7
P1        27    12.52       6.4
P-1       27    12.96       8.2
P1        54    12.49      15.1
P1        27    12.91      16.4
P1        54    13.00      17.6

The lowest of them:
P1; a 5.043, b 8.609, c 8.659, α 62.0, β 82.0, γ 89.1
Ca 0.498 0.264 0.993
Ca 0.014 0.617 0.983
Ti 0.013 0.003 0.005
Ti 0.570 0.659 0.656
Ti 0.452 0.336 0.323
V 0.052 0.423 0.657
V 0.448 0.753 0.234
V 0.933 0.086 0.361
V 0.574 0.994 0.742
O 0.893 0.231 0.833
O 0.266 0.491 0.770
O 0.812 0.546 0.543
O 0.726 0.553 0.840
O 0.347 0.716 0.440
O 0.653 0.944 0.135
O 0.400 0.824 0.742
O 0.106 0.080 0.151
O 0.806 0.880 0.482
O 0.839 0.906 0.856
O 0.731 0.261 0.211
O 0.209 0.104 0.437
O 0.269 0.405 0.152
O 0.691 0.155 0.528
O 0.365 0.087 0.845
O 0.620 0.580 0.232
O 0.244 0.366 0.521
O 0.172 0.778 0.118
Ca has 6 or 8 O at 2.25–2.62 Å.

The lowest states of the two searches for Ca3TiV4O15, in the potential:
group  atoms  Å³/atom  meV/atom
P1        23    13.78       0.0
P1        46    13.54       6.6
P1        23    13.29       8.3
P1        23    13.13       8.4
P1        46    13.34       9.2
P1        23    12.80       9.5
P1        23    13.54      12.1
P1        23    13.07      13.0
P1        23    13.36      13.2
P1        46    13.18      17.6
P1        23    13.37      19.8
P1        46    13.23      22.4

The lowest of them:
P1; a 5.990, b 6.853, c 8.166, α 83.8, β 88.6, γ 72.0
Ca 0.725 0.287 0.548
Ca 0.710 0.819 0.052
Ca 0.312 0.577 0.909
Ti 0.308 0.079 0.393
V 0.753 0.738 0.634
V 0.260 0.147 0.813
V 0.166 0.604 0.361
V 0.890 0.289 0.102
O 0.451 0.027 0.218
O 0.092 0.650 0.161
O 0.910 0.591 0.475
O 0.101 0.333 0.954
O 0.597 0.979 0.541
O 0.365 0.903 0.904
O 0.369 0.365 0.403
O 0.920 0.756 0.791
O 0.985 0.222 0.310
O 0.648 0.498 0.085
O 0.830 0.098 0.033
O 0.585 0.594 0.698
O 0.476 0.249 0.774
O 0.252 0.796 0.426
O 0.113 0.151 0.636
Ca has 6 or 7 O at 2.23–2.66 Å; V has 4 O at 1.62–1.83 Å.
